# A swap for F1-1: AlAg10B5Se6S8

Its self-consistent runs, the preliminary ones and those for corrections included. Energies and band edges depend on the cutoff and k-points, and different programs and functionals share no zero. A gap that is reported also takes in k-points off these meshes
| Program | Functional | Cutoff (eV) | Cell | Å³/atom | k-points | Energy (eV) | Band edges on its mesh (eV) | Pressure (GPa) | Largest force (eV/Å) |
| --- | --- | --- | --- | --- | --- | --- | --- | --- | --- |
| Our DFT code | r2scan+rvv10 | 500 | Ag10Al1B5Se6S8 | 19.733 | 10 | −117456.08006 | 8.5687 9.7888 | −0.060 | 0.0704 |
| Our DFT code | r2scan+rvv10 | 500 | Ag10Al1B5Se6S8 | 19.694 | 10 | −117456.08385 | 8.6117 9.8159 | 0.002 | 0.0066 |
| Our DFT code | r2scan+rvv10 | 500 | Ag10Al1B5Se6S8 | 19.694 | 38 | −117456.08844 | 8.5743 9.8159 | 0.001 | 0.0070 |
| Our DFT code | r2scan+rvv10 | 500 | Ag30Al3B15Se18S24 | 19.694 | 6 | −352367.59863 | 8.5581 9.8569 | 0.145 | 0.0262 |
| Our DFT code | r2scan+rvv10 (spin) | 500 | Ag30Al3B15Se18S24 | 19.694 | 6 | −352367.59863 | 8.5581 9.8569 | 0.145 | 0.0262 |
| Our DFT code | r2scan+rvv10 | 500 | Ag30B15Al3Se18S24 | 19.694 | 6 | −352367.29541 | 8.6166 9.7840 | −0.062 | 0.0086 |
| Our DFT code | r2scan+rvv10 (spin) | 500 | Ag30B15Al3Se18S24 | 19.694 | 6 | −352367.29541 | 8.6166 9.7840 | −0.062 | 0.0086 |
| Our DFT code | r2scan+rvv10 | 500 | Ag30B15Al3Se18S24 | 19.694 | 6 | −352367.11721 | 8.6464 9.8116 | 0.173 | 0.0071 |
| Our DFT code | r2scan+rvv10 (spin) | 500 | Ag30B15Al3Se18S24 | 19.694 | 6 | −352367.11721 | 8.6464 9.8116 | 0.173 | 0.0071 |
| Our DFT code | r2scan+rvv10 | 500 | Ag10Al1B5Se6S8 | 19.694 | 28 | −117456.08837 | 8.5743 9.8159 | 0.001 | 0.0070 |
| Our DFT code | r2scan+rvv10 | 500 | Ag10Al1B5Se6S8 | 19.694 | 10 | −117456.08385 | 8.6117 9.8159 |  |  |
| Our DFT code | r2scan+rvv10 | 500 | Ag10Al1B5Se6S8 | 19.694 | 14 | −117456.08776 | 8.6114 9.8158 | −0.001 | 0.0083 |
| Our DFT code | r2scan+rvv10 | 500 | Ag30Al3B15Se18S24 | 19.694 | 10 | −352367.59991 | 8.5477 9.8569 | 0.146 | 0.0265 |
| Our DFT code | r2scan+rvv10 | 500 | Ag30Al3B15Se18S24 | 19.694 | 6 | −352368.21594 | 8.5912 9.8158 | −0.045 | 0.0152 |
| Our DFT code | r2scan+rvv10 | 500 | Ag30Al3B15Se18S24 | 19.694 | 10 | −352368.21695 | 8.5632 9.8159 | −0.042 | 0.0144 |
